# More states and competing phases in DFT: Na2Li3In2Cu3Ag2Sn4S2O12

DFT here is VASP in r²SCAN+rVV10.

S6, as DFT relaxed it:
P1; a 5.372, b 10.496, c 15.085, α 92.4, β 91.1, γ 91.5
Na 0.651 0.287 0.149
Na 0.190 0.479 0.611
Na 0.132 0.731 0.728
Na 0.193 0.994 0.127
Li 0.152 0.701 0.236
Li 0.153 0.468 0.134
Li 0.682 0.957 0.999
Li 0.149 0.193 0.727
Li 0.163 0.969 0.634
Li 0.683 0.445 0.492
In 0.537 0.358 0.823
In 0.648 0.701 0.857
In 0.565 0.854 0.335
In 0.658 0.192 0.354
Cu 0.300 0.422 0.971
Cu 0.494 0.210 0.958
Cu 0.961 0.238 0.916
Cu 0.306 0.911 0.474
Cu 0.471 0.687 0.457
Cu 0.957 0.739 0.414
Ag 0.786 0.431 0.986
Ag 0.062 0.449 0.819
Ag 0.746 0.863 0.535
Ag 0.080 0.954 0.328
Sn 0.661 0.522 0.273
Sn 0.165 0.424 0.351
Sn 0.161 0.749 0.014
Sn 0.658 0.684 0.105
Sn 0.659 0.019 0.772
Sn 0.167 0.947 0.865
Sn 0.162 0.237 0.508
Sn 0.662 0.177 0.599
S 0.711 0.550 0.731
S 0.173 0.245 0.050
S 0.718 0.037 0.231
S 0.165 0.736 0.551
O 0.994 0.595 0.322
O 0.518 0.695 0.233
O 0.495 0.520 0.396
O 0.832 0.347 0.294
O 0.793 0.511 0.143
O 0.346 0.422 0.234
O 0.483 0.838 0.061
O 0.026 0.925 0.985
O 0.995 0.769 0.135
O 0.824 0.656 0.976
O 0.285 0.753 0.882
O 0.335 0.584 0.048
O 0.988 0.105 0.823
O 0.519 0.193 0.730
O 0.506 0.035 0.900
O 0.842 0.856 0.806
O 0.806 0.012 0.648
O 0.329 0.928 0.743
O 0.482 0.330 0.557
O 0.021 0.409 0.473
O 0.995 0.267 0.629
O 0.827 0.144 0.472
O 0.293 0.239 0.379
O 0.338 0.076 0.549
Na has 5 or 6 S/O at 2.30–3.26 Å; Li has 3 or 4 S/O at 1.89–2.70 Å; In has 2 or 4 S/O at 2.07–2.66 Å; Cu has 2 S/O at 1.95–2.34 Å; Ag has 1 to 3 S/O at 2.27–3.06 Å; Sn has 6 O at 2.00–2.18 Å; Cu–Cu contacts of 2.49 Å; Cu–Ag contacts of 2.46–2.63 Å; In–Cu contacts of 2.59 Å.

The relaxation of S6 on the coarser k-mesh, printed by the script:
step   energy/eV  volume/Å³  force/(eV/Å)  pressure/GPa  cycles
   1  -713.78529    843.931        0.3636         1.149      34
   2  -713.74457    860.915        0.3618        -0.144      17
   3  -713.88732    846.117        0.0936         0.326      20
   4  -713.86674     848.81        0.3473        -0.069      19
   5  -713.89037    849.522        0.0883        -0.172      18
   6  -713.89731    849.019        0.0545        -0.061      22
   7  -713.89735    848.782        0.1103         0.022      21
   8   -713.8976    849.286        0.0313        -0.089      19

VASP's OSZICAR for S6, on the final 4×2×2 k-mesh:
       N       E                     dE             d eps       ncg     rms          rms(c)
DAV:   1     0.149044913677E+05    0.14904E+05   -0.15053E+05 13935   0.929E+03
DAV:   2     0.602262436412E+04   -0.88819E+04   -0.79489E+04 11955   0.259E+03
DAV:   3     0.139503362451E+04   -0.46276E+04   -0.42815E+04 11895   0.921E+02
DAV:   4    -0.262433178978E+03   -0.16575E+04   -0.15511E+04 14940   0.642E+02
DAV:   5    -0.719235834974E+03   -0.45680E+03   -0.43803E+03 14400   0.512E+02
DAV:   6    -0.891790613389E+03   -0.17255E+03   -0.16849E+03 15750   0.299E+02    0.887E+01
DAV:   7    -0.743753361153E+03    0.14804E+03   -0.36009E+02 15585   0.166E+02    0.703E+01
DAV:   8    -0.733169703811E+03    0.10584E+02   -0.91941E+01 15525   0.693E+01    0.596E+01
DAV:   9    -0.716446747201E+03    0.16723E+02   -0.52693E+01 15660   0.717E+01    0.494E+01
DAV:  10    -0.712003069123E+03    0.44437E+01   -0.44864E+01 15450   0.950E+01    0.387E+01
DAV:  11    -0.714899310531E+03   -0.28962E+01   -0.33491E+01 15090   0.360E+01    0.332E+01
DAV:  12    -0.714189727905E+03    0.70958E+00   -0.45971E+00 15135   0.247E+01    0.211E+01
DAV:  13    -0.714836328647E+03   -0.64660E+00   -0.56870E+00 14910   0.227E+01    0.119E+01
DAV:  14    -0.714822712137E+03    0.13617E-01   -0.28726E+00 15405   0.965E+00    0.113E+01
DAV:  15    -0.714710127515E+03    0.11258E+00   -0.29524E-01 15780   0.274E+00    0.118E+01
DAV:  16    -0.714509523640E+03    0.20060E+00   -0.55792E-02 15300   0.254E+00    0.118E+01
DAV:  17    -0.714068842554E+03    0.44068E+00   -0.10003E+00 15000   0.122E+01    0.807E+00
DAV:  18    -0.714021775825E+03    0.47067E-01   -0.88321E-01 14340   0.818E+00    0.711E+00
DAV:  19    -0.714025954065E+03   -0.41782E-02   -0.60440E-01 15600   0.309E+00    0.669E+00
DAV:  20    -0.713985494194E+03    0.40460E-01   -0.83476E-02 15585   0.203E+00    0.606E+00
DAV:  21    -0.713901451341E+03    0.84043E-01   -0.97283E-02 15480   0.348E+00    0.455E+00
DAV:  22    -0.713884955990E+03    0.16495E-01   -0.71470E-02 15660   0.175E+00    0.375E+00
DAV:  23    -0.713883156323E+03    0.17997E-02   -0.17715E-02 15825   0.819E-01    0.359E+00
DAV:  24    -0.713875501011E+03    0.76553E-02   -0.51463E-03 15465   0.664E-01    0.330E+00
DAV:  25    -0.713865670455E+03    0.98306E-02   -0.97921E-03 14820   0.100E+00    0.270E+00
DAV:  26    -0.713859854565E+03    0.58159E-02   -0.21069E-02 14715   0.166E+00    0.164E+00
DAV:  27    -0.713858470067E+03    0.13845E-02   -0.14359E-02 15750   0.822E-01    0.110E+00
DAV:  28    -0.713858866467E+03   -0.39640E-03   -0.45860E-03 15660   0.335E-01    0.949E-01
DAV:  29    -0.713857667499E+03    0.11990E-02   -0.29470E-03 13770   0.596E-01    0.720E-01
DAV:  30    -0.713856666201E+03    0.10013E-02   -0.54572E-03 13515   0.639E-01    0.403E-01
DAV:  31    -0.713856947168E+03   -0.28097E-03   -0.32446E-03 14910   0.231E-01    0.315E-01
DAV:  32    -0.713857127206E+03   -0.18004E-03   -0.46228E-04 12585   0.129E-01    0.286E-01
DAV:  33    -0.713857097635E+03    0.29571E-04   -0.17930E-04 11400   0.167E-01    0.261E-01
DAV:  34    -0.713856874776E+03    0.22286E-03   -0.96264E-04 12915   0.302E-01    0.154E-01
DAV:  35    -0.713856802784E+03    0.71992E-04   -0.29044E-04 11760   0.138E-01    0.101E-01
DAV:  36    -0.713856806085E+03   -0.33001E-05   -0.38246E-05  6720   0.563E-02
   1 F= -.71385681E+03 E0= -.71385681E+03  d E =-.402050E-15

S10, as DFT relaxed it:
P1; a 5.363, b 8.978, c 17.714, α 82.2, β 88.9, γ 88.0
Na 0.356 0.868 0.569
Na 0.817 0.666 0.436
Na 0.343 0.361 0.076
Na 0.814 0.177 0.939
Li 0.851 0.690 0.231
Li 0.851 0.431 0.162
Li 0.321 0.970 0.978
Li 0.852 0.186 0.730
Li 0.853 0.931 0.664
Li 0.317 0.457 0.473
In 0.478 0.414 0.770
In 0.350 0.629 0.922
In 0.453 0.916 0.266
In 0.346 0.122 0.419
Cu 0.703 0.667 0.725
Cu 0.055 0.998 0.164
Cu 0.199 0.175 0.235
Cu 0.684 0.165 0.223
Cu 0.510 0.040 0.123
Cu 0.001 0.485 0.660
Ag 0.478 0.546 0.618
Ag 0.920 0.959 0.318
Ag 0.207 0.685 0.724
Ag 0.950 0.449 0.816
Sn 0.339 0.169 0.623
Sn 0.834 0.752 0.038
Sn 0.837 0.384 0.363
Sn 0.345 0.996 0.789
Sn 0.338 0.675 0.124
Sn 0.833 0.236 0.534
Sn 0.841 0.894 0.867
Sn 0.342 0.492 0.286
S 0.299 0.362 0.910
S 0.834 0.196 0.098
S 0.282 0.856 0.406
S 0.860 0.705 0.595
O 0.007 0.789 0.139
O 0.483 0.197 0.729
O 0.499 0.347 0.556
O 0.165 0.625 0.027
O 0.203 0.474 0.181
O 0.655 0.059 0.593
O 0.521 0.014 0.887
O 0.980 0.411 0.466
O 0.007 0.577 0.318
O 0.177 0.276 0.331
O 0.708 0.701 0.932
O 0.672 0.867 0.765
O 0.001 0.278 0.635
O 0.482 0.694 0.231
O 0.501 0.866 0.065
O 0.166 0.112 0.525
O 0.206 0.972 0.683
O 0.657 0.571 0.093
O 0.516 0.501 0.385
O 0.979 0.927 0.970
O 0.010 0.086 0.818
O 0.180 0.788 0.840
O 0.710 0.186 0.427
O 0.667 0.365 0.262
Na has 6 S/O at 2.34–3.30 Å; Li has 3 or 4 S/O at 1.88–2.53 Å; In has 2 or 4 S/O at 2.06–2.63 Å; Cu has 1 or 2 S/O at 1.97–2.42 Å; Ag has 1 to 3 S/O at 2.22–2.96 Å; Sn has 6 O at 2.02–2.20 Å; Cu–Cu contacts of 2.32–2.44 Å; Cu–Ag contacts of 2.54–2.63 Å; Ag–Ag contacts of 2.75 Å; In–Ag contacts of 2.71 Å.

The relaxation of S10 on the coarser k-mesh, printed by the script:
step   energy/eV  volume/Å³  force/(eV/Å)  pressure/GPa  cycles
   1  -713.69136    842.493        0.3506          1.26      17
   2  -713.64738    858.375        0.3467         0.138      18
   3  -713.79306    846.525        0.1282         -0.11      23
   4  -713.78018     843.35        0.2362         0.149      19
   5  -713.80369    845.288        0.0302         0.113      19
   6  -713.77728    845.288        0.1005         0.026      18
   7  -713.69608    828.554        0.0843         1.664      20
   8  -713.77057    844.185        0.2321         0.177      17
   9  -713.77789    843.879         0.136         0.091      17
  10  -713.78261    844.163        0.0528         0.029      20
  11  -713.80034    844.163        0.0943         0.077      14
  12  -713.73983    860.884        0.0931        -0.954      16
  13  -713.80333    843.497        0.0465         0.287      22
  14  -713.80476     845.05        0.0655         0.094      25
  15  -713.80524    845.302        0.0425          0.03      21
  16  -713.80484    844.439        0.0116          0.15      21

VASP's OSZICAR for S10, on the final 5×3×2 k-mesh:
       N       E                     dE             d eps       ncg     rms          rms(c)
DAV:   1    -0.714582549775E+03   -0.71458E+03   -0.12039E+01 19212   0.534E+01    0.119E+01
DAV:   2    -0.713991078599E+03    0.59147E+00   -0.92636E+00 17400   0.433E+01    0.752E+00
DAV:   3    -0.713769841007E+03    0.22124E+00   -0.31660E+00 19068   0.151E+01    0.350E+00
DAV:   4    -0.713758673850E+03    0.11167E-01   -0.70246E-01 18888   0.802E+00    0.303E+00
DAV:   5    -0.713777293940E+03   -0.18620E-01   -0.32380E-01 20892   0.443E+00    0.271E+00
DAV:   6    -0.713778790105E+03   -0.14962E-02   -0.95791E-02 19476   0.302E+00    0.190E+00
DAV:   7    -0.713783342943E+03   -0.45528E-02   -0.64315E-02 19560   0.587E+00    0.972E-01
DAV:   8    -0.713777982425E+03    0.53605E-02   -0.40130E-02 19500   0.211E+00    0.214E-01
DAV:   9    -0.713779473674E+03   -0.14912E-02   -0.16757E-02 19836   0.621E-01    0.344E-01
DAV:  10    -0.713779833362E+03   -0.35969E-03   -0.40813E-03 18288   0.294E-01    0.309E-01
DAV:  11    -0.713779914290E+03   -0.80928E-04   -0.80917E-04 14388   0.111E-01    0.328E-01
DAV:  12    -0.713780007888E+03   -0.93598E-04   -0.13766E-04 11580   0.160E-01    0.362E-01
DAV:  13    -0.713780029213E+03   -0.21325E-04   -0.10194E-04 11244   0.635E-02    0.362E-01
DAV:  14    -0.713780430253E+03   -0.40104E-03   -0.35029E-04 14460   0.663E-01    0.566E-01
DAV:  15    -0.713780380146E+03    0.50107E-04   -0.44103E-03 17544   0.303E+00    0.824E-01
DAV:  16    -0.713780704486E+03   -0.32434E-03   -0.54588E-03 20088   0.537E-01    0.737E-01
DAV:  17    -0.713779573593E+03    0.11309E-02   -0.95404E-04 15816   0.139E+00    0.270E-01
DAV:  18    -0.713779638941E+03   -0.65347E-04   -0.19230E-03 17496   0.305E-01    0.206E-01
DAV:  19    -0.713779681287E+03   -0.42346E-04   -0.24570E-04 15288   0.224E-01    0.255E-01
DAV:  20    -0.713779647296E+03    0.33991E-04   -0.40804E-05  8664   0.299E-01    0.175E-01
DAV:  21    -0.713779647613E+03   -0.31700E-06   -0.91554E-05 12108   0.148E-01
   1 F= -.71377965E+03 E0= -.71377965E+03  d E =-.612287E-20

S11, as DFT relaxed it:
P1; a 5.388, b 9.059, c 17.647, α 82.5, β 88.3, γ 86.2
Na 0.336 0.374 0.061
Na 0.762 0.681 0.428
Na 0.049 0.911 0.559
Na 0.780 0.176 0.927
Li 0.824 0.693 0.223
Li 0.829 0.436 0.155
Li 0.293 0.474 0.470
Li 0.581 0.900 0.645
Li 0.824 0.134 0.705
Li 0.290 0.967 0.971
In 0.434 0.922 0.258
In 0.348 0.133 0.411
In 0.460 0.411 0.760
In 0.336 0.630 0.911
Cu 0.667 0.172 0.215
Cu 0.486 0.041 0.115
Cu 0.007 0.994 0.151
Cu 0.676 0.657 0.723
Cu 0.442 0.544 0.619
Cu 0.992 0.490 0.656
Ag 0.179 0.196 0.211
Ag 0.901 0.964 0.308
Ag 0.180 0.691 0.714
Ag 0.926 0.453 0.811
Sn 0.319 0.678 0.116
Sn 0.812 0.751 0.029
Sn 0.820 0.397 0.358
Sn 0.320 0.499 0.281
Sn 0.328 0.182 0.615
Sn 0.819 0.264 0.530
Sn 0.814 0.891 0.857
Sn 0.316 0.998 0.782
S 0.254 0.875 0.400
S 0.798 0.199 0.087
S 0.277 0.365 0.901
S 0.762 0.686 0.588
O 0.979 0.787 0.130
O 0.456 0.699 0.224
O 0.476 0.866 0.058
O 0.153 0.628 0.018
O 0.188 0.478 0.174
O 0.641 0.573 0.085
O 0.493 0.515 0.379
O 0.952 0.436 0.461
O 0.981 0.588 0.310
O 0.165 0.293 0.330
O 0.699 0.206 0.424
O 0.652 0.370 0.257
O 0.986 0.286 0.632
O 0.461 0.195 0.724
O 0.477 0.370 0.558
O 0.161 0.142 0.516
O 0.229 0.975 0.670
O 0.667 0.081 0.589
O 0.489 0.012 0.880
O 0.950 0.926 0.961
O 0.971 0.081 0.806
O 0.160 0.790 0.830
O 0.689 0.701 0.923
O 0.642 0.863 0.758
Na has 5 or 6 S/O at 2.25–3.26 Å; Li has 3 or 4 S/O at 1.88–2.61 Å; In has 2 or 4 S/O at 2.07–2.65 Å; Cu has 2 S/O at 1.96–2.39 Å; Ag has 1 or 3 S/O at 2.34–3.21 Å; Sn has 6 O at 2.00–2.18 Å; Cu–Ag contacts of 2.47–2.63 Å; Cu–Cu contacts of 2.50 Å; In–Cu contacts of 2.58 Å.

The relaxation of S11 on the coarser k-mesh, printed by the script:
step   energy/eV  volume/Å³  force/(eV/Å)  pressure/GPa  cycles
   1  -713.72434    847.816        0.3721         1.245       5
   2  -713.67315    864.799          0.37        -0.061      26
   3  -713.83408    850.932        0.0609        -0.106      17
   4  -713.83502    850.607        0.0494         0.038      18
   5  -713.83695    850.603        0.0519        -0.017      20
   6   -713.8308     850.49        0.0734         0.167      20
   7  -713.83632    851.243        0.0799         0.005      17
   8  -713.78911    852.518        0.2358        -0.263      18
   9  -713.83647    851.893         0.033        -0.067      18

VASP's OSZICAR for S11, on the final 4×3×2 k-mesh:
       N       E                     dE             d eps       ncg     rms          rms(c)
DAV:   1    -0.715084948929E+03   -0.71508E+03   -0.14376E+01 17700   0.453E+01    0.113E+01
DAV:   2    -0.713991103460E+03    0.10938E+01   -0.66743E+00 16180   0.402E+01    0.651E+00
DAV:   3    -0.713808345629E+03    0.18276E+00   -0.20838E+00 16530   0.145E+01    0.309E+00
DAV:   4    -0.713794351679E+03    0.13994E-01   -0.78478E-01 16740   0.783E+00    0.207E+00
DAV:   5    -0.713813060857E+03   -0.18709E-01   -0.30473E-01 16520   0.392E+00    0.153E+00
DAV:   6    -0.713816484735E+03   -0.34239E-02   -0.90807E-02 16570   0.237E+00    0.112E+00
DAV:   7    -0.713818835892E+03   -0.23512E-02   -0.30672E-02 17380   0.125E+00    0.383E-01
DAV:   8    -0.713819111549E+03   -0.27566E-03   -0.12682E-02 15580   0.960E-01    0.254E-01
DAV:   9    -0.713819216891E+03   -0.10534E-03   -0.49196E-03 14220   0.449E-01    0.156E-01
DAV:  10    -0.713819493368E+03   -0.27648E-03   -0.36389E-03 13460   0.252E-01    0.982E-02
DAV:  11    -0.713819478534E+03    0.14834E-04   -0.43305E-04 12120   0.162E-01    0.568E-02
DAV:  12    -0.713819483901E+03   -0.53673E-05   -0.19441E-04 10520   0.131E-01    0.289E-02
DAV:  13    -0.713819476374E+03    0.75275E-05   -0.63497E-05  8550   0.811E-02
   1 F= -.71381948E+03 E0= -.71381948E+03  d E =-.719098E-25

S14, as DFT relaxed it:
P1; a 5.356, b 8.988, c 17.700, α 82.4, β 88.8, γ 87.9
Na 0.347 0.874 0.573
Na 0.815 0.170 0.936
Na 0.358 0.364 0.069
Na 0.817 0.674 0.438
Li 0.851 0.186 0.730
Li 0.855 0.933 0.662
Li 0.320 0.965 0.978
Li 0.854 0.690 0.231
Li 0.850 0.431 0.161
Li 0.320 0.464 0.474
In 0.462 0.418 0.769
In 0.348 0.627 0.918
In 0.467 0.915 0.266
In 0.350 0.127 0.421
Cu 0.700 0.669 0.727
Cu 0.015 0.492 0.669
Cu 0.198 0.673 0.736
Cu 0.703 0.165 0.221
Cu 0.514 0.034 0.122
Cu 0.030 0.987 0.158
Ag 0.465 0.561 0.621
Ag 0.930 0.457 0.821
Ag 0.214 0.188 0.218
Ag 0.939 0.957 0.315
Sn 0.338 0.178 0.623
Sn 0.833 0.247 0.536
Sn 0.839 0.889 0.864
Sn 0.343 0.996 0.786
Sn 0.341 0.671 0.123
Sn 0.835 0.743 0.035
Sn 0.842 0.389 0.365
Sn 0.346 0.493 0.287
S 0.290 0.359 0.909
S 0.861 0.706 0.598
S 0.293 0.862 0.407
S 0.830 0.195 0.093
O 0.001 0.288 0.637
O 0.482 0.200 0.731
O 0.497 0.358 0.558
O 0.166 0.121 0.526
O 0.203 0.980 0.682
O 0.656 0.068 0.593
O 0.516 0.005 0.886
O 0.983 0.917 0.967
O 0.008 0.082 0.819
O 0.178 0.781 0.831
O 0.710 0.694 0.928
O 0.669 0.870 0.763
O 0.005 0.779 0.137
O 0.485 0.693 0.229
O 0.504 0.859 0.064
O 0.170 0.620 0.024
O 0.208 0.470 0.181
O 0.657 0.564 0.090
O 0.522 0.510 0.385
O 0.979 0.422 0.468
O 0.011 0.582 0.317
O 0.183 0.285 0.337
O 0.712 0.195 0.429
O 0.673 0.363 0.263
Na has 6 S/O at 2.36–3.25 Å; Li has 3 or 4 S/O at 1.88–2.59 Å; In has 2 or 4 S/O at 2.07–2.63 Å; Cu has 1 or 2 S/O at 1.97–2.41 Å; Ag has 1 to 3 S/O at 2.25–3.06 Å; Sn has 6 O at 2.02–2.20 Å; Cu–Ag contacts of 2.47–2.63 Å; Cu–Cu contacts of 2.38–2.49 Å.

The relaxation of S14 on the coarser k-mesh, printed by the script:
step   energy/eV  volume/Å³  force/(eV/Å)  pressure/GPa  cycles
   1  -713.70297    841.117        0.3561          1.03      22
   2  -713.66509    857.342        0.3434         0.018      17
   3   -713.8061    843.743        0.0364         0.095      18
   4  -713.80892    846.566         0.048        -0.387      17
   5  -713.80712    844.962        0.0311         0.047      18
   6   -713.8084    845.173        0.1089         0.171      21
   7  -713.80569    846.505         0.098        -0.139      25
   8  -713.80868    846.723        0.0879        -0.151      21
   9  -713.80204    847.122        0.0576        -0.114      17
  10  -713.80886    846.363        0.0458        -0.097      19
  11  -713.79661    846.016        0.1886        -0.078      19
  12   -713.8082    846.157        0.0725        -0.092      18
  13   -713.8087    846.095        0.0351         0.024      21
  14  -713.77618    846.094         0.086        -0.174      53
  15  -713.70636    829.497        0.0859         1.808      19
  16  -713.78145    843.744        0.0511         0.136      18
  17  -713.77973    842.758        0.0993         0.167      20
  18  -713.80338    843.743        0.0945        -0.213      26
  19  -713.70778    826.974        0.1034         1.776      23
  20  -713.80724    843.063        0.0212         0.197      19
  21  -713.80891    844.517        0.0746         0.337      20
  22  -713.75276    857.169         0.108        -0.872      19
  23  -713.80731    848.013        0.0574        -0.074      19
  24  -713.80543    848.857        0.0781        -0.195      33
  25  -713.75234    852.284        0.2732        -0.564      19
  26  -713.80391    848.354         0.035        -0.236      21
  27    -713.806     847.47        0.0647         0.244      19
  28  -713.80642    848.042        0.0603         0.427      18
  29  -713.78134    849.109         0.106        -0.187      17
  30  -713.80674    848.364        0.0489        -0.204      19
  31  -713.77561    848.789        0.1845        -0.291      18
  32  -713.80606    848.336        0.0172        -0.227      19
  33  -713.80621    848.261        0.0256        -0.167      21
  34  -713.77318    848.261        0.0889        -0.249      17
  35  -713.72338    831.633        0.0906         1.418      23
  36  -713.78182    843.938        0.0467         0.195      17
  37   -713.7813    843.762        0.0896         0.077      20
  38  -713.78232    843.862        0.0366         0.065      20

VASP's OSZICAR for S14, on the final 5×3×2 k-mesh:
       N       E                     dE             d eps       ncg     rms          rms(c)
DAV:   1    -0.715501230612E+03   -0.71550E+03   -0.16880E+01 20352   0.632E+01    0.148E+01
DAV:   2    -0.714547995955E+03    0.95323E+00   -0.15340E+01 18180   0.543E+01    0.107E+01
DAV:   3    -0.713822714431E+03    0.72528E+00   -0.50874E+00 18048   0.211E+01    0.362E+00
DAV:   4    -0.713758612064E+03    0.64102E-01   -0.12075E+00 19608   0.112E+01    0.320E+00
DAV:   5    -0.713775979615E+03   -0.17368E-01   -0.40048E-01 19488   0.417E+00    0.239E+00
DAV:   6    -0.713781442527E+03   -0.54629E-02   -0.12946E-01 19860   0.265E+00    0.200E+00
DAV:   7    -0.713781276854E+03    0.16567E-03   -0.80142E-02 18600   0.280E+00    0.680E-01
DAV:   8    -0.713781039928E+03    0.23693E-03   -0.42686E-02 18804   0.170E+00    0.336E-01
DAV:   9    -0.713782182945E+03   -0.11430E-02   -0.20241E-02 20496   0.733E-01    0.309E-01
DAV:  10    -0.713782613240E+03   -0.43029E-03   -0.49950E-03 17580   0.305E-01    0.318E-01
DAV:  11    -0.713782620148E+03   -0.69080E-05   -0.85151E-04 14508   0.137E-01    0.298E-01
DAV:  12    -0.713782471718E+03    0.14843E-03   -0.31212E-04 13524   0.199E-01    0.148E-01
DAV:  13    -0.713782349687E+03    0.12203E-03   -0.43498E-04 15120   0.232E-01    0.169E-01
DAV:  14    -0.713782349725E+03   -0.38723E-07   -0.29957E-04 15468   0.118E-01    0.177E-01
DAV:  15    -0.713782349766E+03   -0.40192E-07   -0.68491E-05  9888   0.608E-02
   1 F= -.71378235E+03 E0= -.71378235E+03  d E =-.966672E-38

S16, as DFT relaxed it:
P1; a 5.408, b 9.105, c 9.348, α 68.7, β 89.4, γ 84.2
Na 0.934 0.541 0.112
Na 0.246 0.906 0.850
Li 0.397 0.464 0.286
Li 0.167 0.171 0.400
Li 0.706 0.071 0.934
In 0.540 0.840 0.512
In 0.627 0.472 0.813
Cu 0.322 0.634 0.442
Cu 0.541 0.847 0.230
Cu 0.988 0.863 0.307
Ag 0.820 0.604 0.423
Ag 0.075 0.746 0.621
Sn 0.658 0.213 0.223
Sn 0.168 0.217 0.053
Sn 0.172 0.261 0.707
Sn 0.673 0.231 0.556
S 0.720 0.737 0.800
S 0.226 0.736 0.171
O 0.004 0.091 0.257
O 0.533 0.092 0.443
O 0.514 0.083 0.109
O 0.819 0.354 0.023
O 0.750 0.366 0.331
O 0.310 0.339 0.174
O 0.505 0.119 0.753
O 0.044 0.116 0.913
O 0.024 0.126 0.601
O 0.820 0.389 0.654
O 0.285 0.382 0.843
O 0.342 0.393 0.510
Na has 5 S/O at 2.29–2.98 Å; Li has 3 or 4 S/O at 1.90–2.40 Å; In has 2 or 4 S/O at 2.07–2.66 Å; Cu has 2 S/O at 1.96–2.40 Å; Ag has 1 or 3 S/O at 2.32–3.19 Å; Sn has 6 O at 2.01–2.18 Å; Cu–Ag contacts of 2.48–2.63 Å; In–Cu contacts of 2.59 Å.

The relaxation of S16 on the coarser k-mesh, printed by the script:
step   energy/eV  volume/Å³  force/(eV/Å)  pressure/GPa  cycles
   1  -356.84965    425.992        0.3697         1.268      15
   2  -356.81845    434.562        0.3673         0.157      16
   3  -356.90863     426.69        0.0385        -0.023      17
   4  -356.90868    426.284        0.0469         0.097      18
   5  -356.90956    426.335        0.0239         0.058      19

VASP's OSZICAR for S16, on the final 4×3×3 k-mesh:
       N       E                     dE             d eps       ncg     rms          rms(c)
DAV:   1    -0.357060761509E+03   -0.35706E+03   -0.60523E+00 11648   0.286E+01    0.648E+00
DAV:   2    -0.356971420916E+03    0.89341E-01   -0.23965E+00 11296   0.243E+01    0.431E+00
DAV:   3    -0.356887117373E+03    0.84304E-01   -0.62812E-01 11184   0.104E+01    0.229E+00
DAV:   4    -0.356889803227E+03   -0.26859E-02   -0.17252E-01 11840   0.480E+00    0.161E+00
DAV:   5    -0.356893598621E+03   -0.37954E-02   -0.87779E-02 10648   0.354E+00    0.911E-01
DAV:   6    -0.356893284704E+03    0.31392E-03   -0.26499E-02 12088   0.181E+00    0.340E-01
DAV:   7    -0.356893934636E+03   -0.64993E-03   -0.10878E-02 12176   0.977E-01    0.184E-01
DAV:   8    -0.356893982081E+03   -0.47444E-04   -0.23398E-03 11032   0.413E-01    0.139E-01
DAV:   9    -0.356893970636E+03    0.11445E-04   -0.73475E-04  8800   0.269E-01    0.651E-02
DAV:  10    -0.356893969492E+03    0.11434E-05   -0.29795E-04  8872   0.182E-01    0.330E-02
DAV:  11    -0.356893976847E+03   -0.73549E-05   -0.14873E-04  7744   0.932E-02    0.255E-02
DAV:  12    -0.356893970069E+03    0.67779E-05   -0.18659E-05  5864   0.532E-02
   1 F= -.35689397E+03 E0= -.35689397E+03  d E =-.399223E-14

S22, as DFT relaxed it:
P1; a 10.618, b 10.665, c 11.083, α 64.7, β 64.1, γ 60.5
Na 0.726 0.325 0.292
Na 0.258 0.892 0.276
Na 0.299 0.268 0.282
Na 0.125 0.493 0.687
Li 0.437 0.542 0.171
Li 0.560 0.118 0.849
Li 0.042 0.609 0.905
Li 0.474 0.030 0.132
Li 0.538 0.603 0.906
Li 0.055 0.119 0.853
In 0.775 0.824 0.706
In 0.952 0.001 0.203
In 0.959 0.507 0.211
In 0.771 0.330 0.706
Cu 0.402 0.377 0.458
Cu 0.423 0.142 0.661
Cu 0.080 0.927 0.659
Cu 0.949 0.301 0.458
Cu 0.454 0.655 0.451
Cu 0.460 0.699 0.652
Ag 0.735 0.895 0.447
Ag 0.941 0.959 0.469
Ag 0.315 0.999 0.596
Ag 0.750 0.554 0.464
Sn 0.846 0.921 0.974
Sn 0.182 0.247 0.979
Sn 0.361 0.914 0.960
Sn 0.665 0.239 0.017
Sn 0.851 0.415 0.971
Sn 0.190 0.755 0.958
Sn 0.356 0.417 0.956
Sn 0.672 0.733 0.017
S 0.493 0.154 0.447
S 0.292 0.608 0.428
S 0.550 0.803 0.439
S 0.112 0.073 0.456
O 0.154 0.557 0.066
O 0.861 0.130 0.866
O 0.723 0.926 0.870
O 0.990 0.878 0.076
O 0.052 0.297 0.857
O 0.322 0.722 0.066
O 0.655 0.531 0.105
O 0.382 0.118 0.849
O 0.227 0.437 0.853
O 0.460 0.383 0.097
O 0.569 0.288 0.858
O 0.803 0.223 0.111
O 0.163 0.042 0.084
O 0.872 0.621 0.862
O 0.722 0.427 0.870
O 0.976 0.372 0.097
O 0.049 0.808 0.843
O 0.313 0.223 0.086
O 0.657 0.035 0.106
O 0.384 0.618 0.841
O 0.240 0.945 0.838
O 0.469 0.874 0.099
O 0.575 0.784 0.860
O 0.823 0.714 0.093
Na has 4 S/O at 2.22–3.23 Å; Li has 3 or 4 O at 1.86–2.35 Å; In has 3 O at 2.11–2.24 Å; Cu has 1 or 2 S/O at 1.85–2.20 Å; Ag has 1 to 4 S/O at 2.33–2.80 Å; Sn has 6 O at 1.99–2.23 Å; Cu–Ag contacts of 2.48 Å; Cu–Cu contacts of 2.50 Å; Ag–Ag contacts of 2.72 Å; In–Ag contacts of 2.71 Å.

The relaxation of S22 on the coarser k-mesh, printed by the script:
step   energy/eV  volume/Å³  force/(eV/Å)  pressure/GPa  cycles
   1  -712.86172    948.548         0.437          0.89      14
   2  -712.81805     965.06        0.4385         0.264      16
   3  -712.97315    944.095         0.069         0.349      18
   4  -712.98065    948.817        0.0491         0.013      15
   5  -712.98266     947.42        0.0553         0.127      17
   6  -712.98258    945.857        0.0443         0.082      17
   7  -712.98384     945.69        0.0372         0.108      21

VASP's OSZICAR for S22, on the final 3×3×3 k-mesh:
       N       E                     dE             d eps       ncg     rms          rms(c)
DAV:   1    -0.713526997847E+03   -0.71353E+03   -0.12873E+01 16750   0.374E+01    0.986E+00
DAV:   2    -0.713070941778E+03    0.45606E+00   -0.52391E+00 15850   0.314E+01    0.538E+00
DAV:   3    -0.712952336526E+03    0.11861E+00   -0.12197E+00 16580   0.114E+01    0.259E+00
DAV:   4    -0.712973459495E+03   -0.21123E-01   -0.49751E-01 17000   0.538E+00    0.203E+00
DAV:   5    -0.712981455679E+03   -0.79962E-02   -0.16412E-01 15610   0.326E+00    0.135E+00
DAV:   6    -0.712984692515E+03   -0.32368E-02   -0.54238E-02 16490   0.180E+00    0.884E-01
DAV:   7    -0.712985639894E+03   -0.94738E-03   -0.24655E-02 16790   0.124E+00    0.269E-01
DAV:   8    -0.712985995591E+03   -0.35570E-03   -0.86023E-03 16790   0.622E-01    0.229E-01
DAV:   9    -0.712986139598E+03   -0.14401E-03   -0.31386E-03 12410   0.316E-01    0.140E-01
DAV:  10    -0.712986190887E+03   -0.51288E-04   -0.13883E-03 12860   0.180E-01    0.556E-02
DAV:  11    -0.712986203212E+03   -0.12325E-04   -0.38021E-04 11080   0.145E-01    0.422E-02
DAV:  12    -0.712986209960E+03   -0.67486E-05   -0.16351E-04  9230   0.895E-02
   1 F= -.71298621E+03 E0= -.71298621E+03  d E =-.101978E-18

S26, as DFT relaxed it:
P1; a 5.380, b 9.044, c 9.346, α 110.6, β 90.1, γ 91.1
Na 0.318 0.568 0.848
Na 0.813 0.888 0.126
Li 0.849 0.067 0.531
Li 0.846 0.395 0.668
Li 0.321 0.059 0.043
In 0.455 0.810 0.468
In 0.346 0.455 0.155
Cu 0.672 0.604 0.560
Cu 0.565 0.854 0.771
Cu 0.199 0.564 0.510
Ag 0.080 0.825 0.680
Ag 0.913 0.709 0.362
Sn 0.337 0.204 0.749
Sn 0.834 0.218 0.923
Sn 0.836 0.242 0.266
Sn 0.342 0.212 0.421
S 0.269 0.731 0.189
S 0.807 0.684 0.817
O 0.006 0.084 0.723
O 0.480 0.068 0.535
O 0.505 0.076 0.870
O 0.163 0.354 0.947
O 0.204 0.345 0.631
O 0.650 0.339 0.812
O 0.519 0.102 0.223
O 0.979 0.108 0.058
O 0.008 0.098 0.361
O 0.175 0.376 0.322
O 0.704 0.372 0.138
O 0.663 0.366 0.468
Na has 6 S/O at 2.37–3.37 Å; Li has 3 or 4 S/O at 1.90–2.51 Å; In has 2 or 4 S/O at 2.06–2.64 Å; Cu has 1 or 2 S/O at 1.93–2.36 Å; Ag has 1 or 2 S/O at 2.27–2.56 Å; Sn has 6 O at 2.02–2.20 Å; Cu–Cu contacts of 2.50 Å; In–Cu contacts of 2.60 Å; Cu–Ag contacts of 2.44 Å; In–Ag contacts of 2.71 Å.

The relaxation of S26 on the coarser k-mesh, printed by the script:
step   energy/eV  volume/Å³  force/(eV/Å)  pressure/GPa  cycles
   1  -356.71747    423.443        0.3365         1.079      25
   2  -356.69314    431.961        0.3242        -0.029      16
   3  -356.77434    424.375        0.0352         0.055      18
   4  -356.77567    425.593        0.0147        -0.103      26

VASP's OSZICAR for S26, on the final 4×3×3 k-mesh:
       N       E                     dE             d eps       ncg     rms          rms(c)
DAV:   1    -0.364582302487E+03   -0.36458E+03   -0.58817E+01 10704   0.888E+01    0.484E+01
DAV:   2    -0.357386921765E+03    0.71954E+01   -0.53153E+01 10336   0.973E+01    0.200E+01
DAV:   3    -0.356782335365E+03    0.60459E+00   -0.76148E+00 10640   0.290E+01    0.810E+00
DAV:   4    -0.356804855446E+03   -0.22520E-01   -0.16541E+00 11648   0.106E+01    0.802E+00
DAV:   5    -0.356840780446E+03   -0.35925E-01   -0.42180E-01 11912   0.387E+00    0.748E+00
DAV:   6    -0.356881603967E+03   -0.40824E-01   -0.36116E-02 11936   0.244E+00    0.831E+00
DAV:   7    -0.356775731382E+03    0.10587E+00   -0.37986E-01 10528   0.113E+01    0.444E+00
DAV:   8    -0.356778434186E+03   -0.27028E-02   -0.18071E-01 12344   0.434E+00    0.264E+00
DAV:   9    -0.356778540356E+03   -0.10617E-03   -0.62935E-02 11000   0.191E+00    0.197E+00
DAV:  10    -0.356775204490E+03    0.33359E-02   -0.14121E-02 12120   0.132E+00    0.145E+00
DAV:  11    -0.356772472366E+03    0.27321E-02   -0.37410E-03 11888   0.848E-01    0.958E-01
DAV:  12    -0.356772169581E+03    0.30278E-03   -0.30981E-03 11848   0.425E-01    0.510E-01
DAV:  13    -0.356772016134E+03    0.15345E-03   -0.93794E-04  9200   0.326E-01    0.436E-01
DAV:  14    -0.356771786884E+03    0.22925E-03   -0.75609E-04  9832   0.291E-01    0.263E-01
DAV:  15    -0.356771731927E+03    0.54957E-04   -0.57151E-04  9776   0.190E-01    0.174E-01
DAV:  16    -0.356771698902E+03    0.33025E-04   -0.62413E-05  7880   0.119E-01    0.170E-01
DAV:  17    -0.356771679194E+03    0.19708E-04   -0.74033E-05  7976   0.105E-01    0.175E-01
DAV:  18    -0.356771657087E+03    0.22107E-04   -0.85134E-05  7344   0.867E-02    0.120E-01
DAV:  19    -0.356771651379E+03    0.57085E-05   -0.78098E-06  4560   0.655E-02
   1 F= -.35677165E+03 E0= -.35677165E+03  d E =-.948407E-51

S39, as DFT relaxed it:
P1; a 5.347, b 9.025, c 9.383, α 111.0, β 90.1, γ 92.4
Na 0.352 0.552 0.852
Na 0.817 0.891 0.121
Li 0.853 0.084 0.540
Li 0.857 0.407 0.677
Li 0.318 0.063 0.051
In 0.463 0.814 0.459
In 0.351 0.453 0.161
Cu 0.700 0.606 0.545
Cu 0.014 0.838 0.659
Cu 0.197 0.592 0.523
Ag 0.464 0.819 0.755
Ag 0.929 0.718 0.353
Sn 0.339 0.199 0.754
Sn 0.834 0.218 0.928
Sn 0.840 0.247 0.272
Sn 0.344 0.218 0.428
S 0.294 0.729 0.178
S 0.860 0.699 0.804
O 0.002 0.074 0.726
O 0.483 0.070 0.538
O 0.499 0.085 0.883
O 0.169 0.353 0.949
O 0.204 0.338 0.638
O 0.659 0.339 0.814
O 0.516 0.108 0.229
O 0.981 0.114 0.066
O 0.008 0.100 0.363
O 0.182 0.388 0.337
O 0.714 0.379 0.145
O 0.671 0.369 0.476
Na has 6 S/O at 2.34–3.24 Å; Li has 3 or 4 S/O at 1.88–2.47 Å; In has 2 or 4 S/O at 2.07–2.62 Å; Cu has 1 or 2 S/O at 2.00–2.41 Å; Ag has 1 or 2 S/O at 2.26–2.57 Å; Sn has 6 O at 2.02–2.21 Å; Cu–Ag contacts of 2.59–2.61 Å; Cu–Cu contacts of 2.38 Å.

The relaxation of S39 on the coarser k-mesh, printed by the script:
step   energy/eV  volume/Å³  force/(eV/Å)  pressure/GPa  cycles
   1  -356.73144    420.426        0.3575         1.516      16
   2   -356.7096    428.887        0.3345         0.197      16
   3  -356.78268    423.152        0.0321        -0.156      17
   4  -356.78314    421.437        0.0236         0.264      17
   5   -356.7624    421.436        0.0865        -0.058      26
   6   -356.7123    413.061        0.0947         1.779      18
   7  -356.76573     421.61        0.0466         0.183      17
   8  -356.76572    422.274        0.0265        -0.137      17

VASP's OSZICAR for S39, on the final 5×3×3 k-mesh:
       N       E                     dE             d eps       ncg     rms          rms(c)
DAV:   1    -0.358322325185E+03   -0.35832E+03   -0.14154E+01 12832   0.491E+01    0.188E+01
DAV:   2    -0.357174207571E+03    0.11481E+01   -0.12151E+01 11152   0.556E+01    0.103E+01
DAV:   3    -0.356845585604E+03    0.32862E+00   -0.48755E+00 12824   0.216E+01    0.327E+00
DAV:   4    -0.356759701222E+03    0.85884E-01   -0.72973E-01 13552   0.100E+01    0.338E+00
DAV:   5    -0.356782788875E+03   -0.23088E-01   -0.29016E-01 14816   0.326E+00    0.346E+00
DAV:   6    -0.356803224034E+03   -0.20435E-01   -0.25856E-02 13952   0.208E+00    0.412E+00
DAV:   7    -0.356768870539E+03    0.34353E-01   -0.12931E-01 12656   0.704E+00    0.189E+00
DAV:   8    -0.356781301107E+03   -0.12431E-01   -0.92222E-02 15280   0.268E+00    0.272E+00
DAV:   9    -0.356778276529E+03    0.30246E-02   -0.28682E-02 12872   0.138E+00    0.239E+00
DAV:  10    -0.356777323117E+03    0.95341E-03   -0.46291E-03 13552   0.511E-01    0.225E+00
DAV:  11    -0.356779600993E+03   -0.22779E-02   -0.10317E-03 11504   0.392E-01    0.239E+00
DAV:  12    -0.356771259055E+03    0.83419E-02   -0.75998E-03 13400   0.141E+00    0.181E+00
DAV:  13    -0.356765523581E+03    0.57355E-02   -0.18357E-02 13968   0.159E+00    0.912E-01
DAV:  14    -0.356766332912E+03   -0.80933E-03   -0.76766E-03 14008   0.662E-01    0.895E-01
DAV:  15    -0.356766189601E+03    0.14331E-03   -0.10908E-03 10664   0.275E-01    0.775E-01
DAV:  16    -0.356766257259E+03   -0.67658E-04   -0.42051E-04 11600   0.104E-01    0.779E-01
DAV:  17    -0.356766149940E+03    0.10732E-03   -0.10390E-04  8736   0.120E-01    0.683E-01
DAV:  18    -0.356765660244E+03    0.48970E-03   -0.82473E-04 11632   0.467E-01    0.273E-01
DAV:  19    -0.356765711245E+03   -0.51002E-04   -0.76235E-04 11872   0.218E-01    0.206E-01
DAV:  20    -0.356765736688E+03   -0.25443E-04   -0.19742E-04 13072   0.926E-02    0.202E-01
DAV:  21    -0.356765739331E+03   -0.26424E-05   -0.11407E-05  5672   0.479E-02
   1 F= -.35676574E+03 E0= -.35676574E+03  d E =-.479523E-12

Na2SO4, as DFT relaxed it:
Fddd (origin choice 1); a 5.804, b 9.612, c 12.189, α 90.0, β 90.0, γ 90.0
Na 16f 0.500 0.684 0.000
S 8b 0.500 0.000 0.000
O 32h 0.103 0.159 0.819
Na has 7 S/O at 2.30–3.03 Å; S–O contacts of 1.48 Å.

The relaxation of Na2SO4 on the coarser k-mesh, printed by the script:
step   energy/eV  volume/Å³  force/(eV/Å)  pressure/GPa  cycles
   1   -103.0752    174.095        0.0821        -1.346       9
   2  -103.08989    170.636        0.0698        -0.331      11
   3  -103.09106    169.986        0.0028         0.051      11

VASP's OSZICAR for Na2SO4, on the final 5×5×4 k-mesh:
       N       E                     dE             d eps       ncg     rms          rms(c)
DAV:   1    -0.103103787858E+03   -0.10310E+03   -0.22374E+00  5456   0.164E+01    0.142E+00
DAV:   2    -0.103094647533E+03    0.91403E-02   -0.16226E-01  6408   0.336E+00    0.104E+00
DAV:   3    -0.103092110979E+03    0.25366E-02   -0.17085E-02  6864   0.102E+00    0.489E-01
DAV:   4    -0.103091512122E+03    0.59886E-03   -0.18390E-03  5912   0.307E-01    0.939E-02
DAV:   5    -0.103091241995E+03    0.27013E-03   -0.12359E-04  7336   0.103E-01    0.292E-02
DAV:   6    -0.103091115996E+03    0.12600E-03   -0.30015E-05  5960   0.382E-02    0.568E-03
DAV:   7    -0.103091120318E+03   -0.43216E-05   -0.32329E-06  3104   0.189E-02    0.281E-03
DAV:   8    -0.103091110910E+03    0.94084E-05   -0.11247E-06  2904   0.800E-03    0.122E-03
DAV:   9    -0.103091110604E+03    0.30573E-06   -0.32545E-07  2888   0.582E-03
   1 F= -.10309111E+03 E0= -.10309111E+03  d E =-.381026E-22

NaLiSO4, as DFT relaxed it:
P31c; a 7.520, b 7.520, c 9.791, α 90.0, β 90.0, γ 120.0
Na 6c 0.974 0.459 0.489
Li 6c 0.040 0.795 0.762
S 2a 0.000 0.000 0.003
S 2b 0.667 0.333 0.194
S 2b 0.333 0.667 0.263
O 6c 0.472 0.312 0.815
O 2a 0.000 0.000 0.157
O 2b 0.667 0.333 0.344
O 2b 0.333 0.667 0.113
O 6c 0.786 0.886 0.953
O 6c 0.769 0.547 0.141
Na has 8 S/O at 2.33–3.22 Å; Li has 4 O at 1.89–2.00 Å; S–O contacts of 1.47–1.51 Å.

The relaxation of NaLiSO4 on the coarser k-mesh, printed by the script:
step   energy/eV  volume/Å³  force/(eV/Å)  pressure/GPa  cycles
   1  -315.15484    502.506        0.2857        -2.034       9
   2  -315.26109     492.52        0.2835        -1.246       9
   3  -315.34883    480.569        0.1844        -0.556      12
   4  -315.36005    478.947        0.2072         0.327      11
   5  -315.36509    479.911        0.1121        -0.146      11
   6  -315.36657    479.457        0.0273        -0.137      10

VASP's OSZICAR for NaLiSO4, on the final 4×4×3 k-mesh:
       N       E                     dE             d eps       ncg     rms          rms(c)
DAV:   1    -0.315392499083E+03   -0.31539E+03   -0.59205E+00  3872   0.162E+01    0.328E+00
DAV:   2    -0.315369187275E+03    0.23312E-01   -0.49893E-01  4624   0.341E+00    0.237E+00
DAV:   3    -0.315367957432E+03    0.12298E-02   -0.90791E-02  4696   0.125E+00    0.993E-01
DAV:   4    -0.315367549840E+03    0.40759E-03   -0.11447E-02  4520   0.587E-01    0.255E-01
DAV:   5    -0.315367520690E+03    0.29150E-04   -0.97476E-04  4480   0.129E-01    0.807E-02
DAV:   6    -0.315367344160E+03    0.17653E-03   -0.27568E-04  4888   0.789E-02    0.337E-02
DAV:   7    -0.315367273679E+03    0.70481E-04   -0.21809E-05  2760   0.344E-02    0.905E-03
DAV:   8    -0.315367254224E+03    0.19456E-04   -0.13038E-05  2184   0.166E-02    0.339E-03
DAV:   9    -0.315367249444E+03    0.47797E-05   -0.48998E-06  2016   0.171E-02
   1 F= -.31536725E+03 E0= -.31536725E+03  d E =-.130193E-38

Li2SO4, as DFT relaxed it:
P21/c; a 8.389, b 4.932, c 8.144, α 90.0, β 107.9, γ 90.0
Li 4e 0.870 0.077 0.060
Li 4e 0.619 0.071 0.296
S 4e 0.748 0.566 0.183
O 4e 0.600 0.447 0.218
O 4e 0.278 0.361 0.347
O 4e 0.774 0.063 0.530
O 4e 0.895 0.987 0.834
Li has 4 O at 1.90–1.96 Å; S–O contacts of 1.48 Å.

The relaxation of Li2SO4 on the coarser k-mesh, printed by the script:
step   energy/eV  volume/Å³  force/(eV/Å)  pressure/GPa  cycles
   1   -213.9779    329.353        0.1568        -1.434      10
   2  -214.00776    322.809        0.1518        -0.611      10
   3  -214.01581    320.341        0.0407        -0.001      10
   4  -214.01795    320.602        0.0255        -0.128       9

VASP's OSZICAR for Li2SO4, on the final 5×3×3 k-mesh:
       N       E                     dE             d eps       ncg     rms          rms(c)
DAV:   1    -0.214012185553E+03   -0.21401E+03   -0.43044E+00  4264   0.179E+01    0.320E+00
DAV:   2    -0.214010958860E+03    0.12267E-02   -0.19725E-01  5048   0.262E+00    0.205E+00
DAV:   3    -0.214014710293E+03   -0.37514E-02   -0.27811E-02  4848   0.796E-01    0.645E-01
DAV:   4    -0.214016527387E+03   -0.18171E-02   -0.25066E-03  5088   0.433E-01    0.823E-02
DAV:   5    -0.214016431821E+03    0.95565E-04   -0.37958E-04  4744   0.881E-02    0.495E-02
DAV:   6    -0.214016423251E+03    0.85701E-05   -0.77556E-05  4920   0.632E-02    0.151E-02
DAV:   7    -0.214016387470E+03    0.35781E-04   -0.70705E-06  2560   0.369E-02    0.922E-03
DAV:   8    -0.214016379998E+03    0.74728E-05   -0.58011E-06  2312   0.113E-02
   1 F= -.21401638E+03 E0= -.21401638E+03  d E =-.204352E-12

Na2Cu4S3, as DFT relaxed it:
C2/m; a 15.769, b 3.781, c 10.127, α 90.0, β 107.9, γ 90.0
Na 4i 0.832 0.000 0.159
Na 4i 0.688 0.000 0.343
Cu 4i 0.515 0.000 0.882
Cu 4i 0.590 0.500 0.509
Cu 4i 0.587 0.500 0.087
Cu 4i 0.975 0.500 0.367
S 4i 0.651 0.000 0.044
S 4i 0.529 0.500 0.273
S 4i 0.667 0.000 0.616
Na has 6 S at 2.74–3.04 Å; Cu has 3 S at 2.24–2.42 Å.

The relaxation of Na2Cu4S3 on the coarser k-mesh, printed by the script:
step   energy/eV  volume/Å³  force/(eV/Å)  pressure/GPa  cycles
   1  -155.75373    294.074        0.1165        -1.337      12
   2  -155.78015     288.23        0.1131        -0.211      16
   3  -155.78822    287.304        0.0145         0.091      19

VASP's OSZICAR for Na2Cu4S3, on the final 6×3×3 k-mesh:
       N       E                     dE             d eps       ncg     rms          rms(c)
DAV:   1    -0.157214894768E+03   -0.15721E+03   -0.12167E+01  6912   0.297E+01    0.133E+01
DAV:   2    -0.156231851240E+03    0.98304E+00   -0.14540E+01  5640   0.472E+01    0.870E+00
DAV:   3    -0.155779023038E+03    0.45283E+00   -0.27006E+00  5512   0.191E+01    0.164E+00
DAV:   4    -0.155808479840E+03   -0.29457E-01   -0.28156E-01  7800   0.440E+00    0.129E+00
DAV:   5    -0.155806749664E+03    0.17302E-02   -0.27617E-02  6320   0.190E+00    0.477E-01
DAV:   6    -0.155806685998E+03    0.63666E-04   -0.86263E-03  7096   0.709E-01    0.202E-01
DAV:   7    -0.155806565799E+03    0.12020E-03   -0.11113E-03  5752   0.529E-01    0.136E-01
DAV:   8    -0.155806550720E+03    0.15079E-04   -0.34299E-04  7240   0.191E-01    0.888E-02
DAV:   9    -0.155806517795E+03    0.32925E-04   -0.87586E-05  6528   0.748E-02    0.561E-02
DAV:  10    -0.155806488676E+03    0.29118E-04   -0.94567E-06  3160   0.435E-02    0.282E-02
DAV:  11    -0.155806475786E+03    0.12890E-04   -0.71676E-06  2904   0.331E-02    0.147E-02
DAV:  12    -0.155806469244E+03    0.65428E-05   -0.69940E-06  2832   0.211E-02    0.821E-03
DAV:  13    -0.155806469443E+03   -0.19938E-06   -0.36791E-06  2760   0.140E-02
   1 F= -.15580647E+03 E0= -.15580647E+03  d E =-.535213E-05

Na2SnO3, as DFT relaxed it:
C2/m; a 5.517, b 9.540, c 5.707, α 90.0, β 109.1, γ 90.0
Na 2d 0.500 0.000 0.500
Na 4h 0.500 0.657 0.500
Na 2a 0.000 0.000 0.000
Sn 4g 0.500 0.833 0.000
O 8j 0.256 0.183 0.214
O 4i 0.294 0.000 0.786
Na has 6 O at 2.27–2.50 Å; Sn has 6 O at 2.10 Å.

The relaxation of Na2SnO3 on the coarser k-mesh, printed by the script:
step   energy/eV  volume/Å³  force/(eV/Å)  pressure/GPa  cycles
   1  -120.21738    144.086        0.0237        -1.365      12
   2  -120.22926    141.908        0.0084         0.011      13

VASP's OSZICAR for Na2SnO3, on the final 5×5×4 k-mesh:
       N       E                     dE             d eps       ncg     rms          rms(c)
DAV:   1    -0.120229214663E+03   -0.12023E+03   -0.20893E+00  7632   0.226E+01    0.182E+00
DAV:   2    -0.120231032516E+03   -0.18179E-02   -0.17746E-01  7512   0.542E+00    0.161E+00
DAV:   3    -0.120230301805E+03    0.73071E-03   -0.20007E-02  7944   0.210E+00    0.667E-01
DAV:   4    -0.120229957383E+03    0.34442E-03   -0.19579E-03  8240   0.825E-01    0.149E-01
DAV:   5    -0.120229801179E+03    0.15620E-03   -0.18409E-04  7264   0.393E-01    0.261E-02
DAV:   6    -0.120229774466E+03    0.26713E-04   -0.19186E-05  5008   0.178E-01    0.109E-02
DAV:   7    -0.120229756854E+03    0.17612E-04   -0.21156E-05  5040   0.460E-02    0.725E-03
DAV:   8    -0.120229751197E+03    0.56565E-05   -0.14862E-06  3216   0.641E-02    0.144E-03
DAV:   9    -0.120229752693E+03   -0.14959E-05   -0.75684E-07  2952   0.314E-02
   1 F= -.12022975E+03 E0= -.12022975E+03  d E =-.202190E-24

In15SnO24, as DFT relaxed it:
R-3; a 14.342, b 14.342, c 8.810, α 90.0, β 90.0, γ 120.0
In 18f 0.679 0.106 0.355
In 18f 0.928 0.823 0.356
In 9e 0.167 0.833 0.333
Sn 3a 0.000 0.000 0.000
O 18f 0.070 0.923 0.884
O 18f 0.937 0.835 0.608
O 18f 0.851 0.194 0.420
O 18f 0.062 0.396 0.405
In has 6 O at 2.12–2.27 Å; Sn has 6 O at 2.09 Å.

The relaxation of In15SnO24 on the coarser k-mesh, printed by the script:
step   energy/eV  volume/Å³  force/(eV/Å)  pressure/GPa  cycles
   1  -572.06507    522.315        0.0736         0.319      17
   2  -572.06812     523.18        0.0053        -0.052      15

VASP's OSZICAR for In15SnO24, on the final 5×5×5 k-mesh:
       N       E                     dE             d eps       ncg     rms          rms(c)
DAV:   1    -0.571979826847E+03   -0.57198E+03   -0.95787E+00 19200   0.365E+01    0.450E+00
DAV:   2    -0.571987297102E+03   -0.74703E-02   -0.98196E-01 18696   0.186E+01    0.470E+00
DAV:   3    -0.572006399654E+03   -0.19103E-01   -0.23381E-01 19960   0.578E+00    0.475E+00
DAV:   4    -0.572015168047E+03   -0.87684E-02   -0.32476E-02 20136   0.219E+00    0.390E+00
DAV:   5    -0.572025048314E+03   -0.98803E-02   -0.44869E-02 16840   0.446E+00    0.211E+00
DAV:   6    -0.572022643825E+03    0.24045E-02   -0.89838E-03 18112   0.207E+00    0.647E-01
DAV:   7    -0.572023094652E+03   -0.45083E-03   -0.48332E-03 20424   0.621E-01    0.123E-01
DAV:   8    -0.572023100258E+03   -0.56061E-05   -0.52021E-04 17744   0.377E-01    0.101E-01
DAV:   9    -0.572023129890E+03   -0.29632E-04   -0.94566E-05 12808   0.140E-01    0.515E-02
DAV:  10    -0.572023125814E+03    0.40754E-05   -0.99292E-06  8280   0.123E-01
   1 F= -.57202313E+03 E0= -.57201822E+03  d E =-.980956E-02

In4Sn3O12, as DFT relaxed it:
P-1; a 6.165, b 6.262, c 12.475, α 99.5, β 99.6, γ 99.3
In 2i 0.395 0.865 0.094
In 2i 0.315 0.607 0.816
In 2i 0.298 0.604 0.315
In 2i 0.862 0.685 0.448
Sn 2i 0.994 0.994 0.247
Sn 2i 0.398 0.859 0.592
Sn 2i 0.859 0.676 0.948
O 2i 0.319 0.945 0.795
O 2i 0.045 0.890 0.089
O 2i 0.318 0.955 0.300
O 2i 0.590 0.819 0.960
O 2i 0.068 0.900 0.596
O 2i 0.908 0.700 0.789
O 2i 0.586 0.836 0.462
O 2i 0.170 0.573 0.957
O 2i 0.405 0.577 0.158
O 2i 0.916 0.682 0.279
O 2i 0.189 0.591 0.463
O 2i 0.426 0.587 0.659
In has 6 or 7 O at 2.08–2.46 Å; Sn has 6 O at 2.02–2.19 Å.

The relaxation of In4Sn3O12 on the coarser k-mesh, printed by the script:
step   energy/eV  volume/Å³  force/(eV/Å)  pressure/GPa  cycles
   1  -533.85935    463.343        0.0805        -1.547      21
   2  -533.88511    459.483        0.0155        -0.009      14

VASP's OSZICAR for In4Sn3O12, on the final 4×4×2 k-mesh:
       N       E                     dE             d eps       ncg     rms          rms(c)
DAV:   1    -0.534076670040E+03   -0.53408E+03   -0.64959E+00 15196   0.366E+01    0.555E+00
DAV:   2    -0.533946514205E+03    0.13016E+00   -0.13746E+00 16688   0.210E+01    0.259E+00
DAV:   3    -0.533972023109E+03   -0.25509E-01   -0.48667E-01 16798   0.694E+00    0.261E+00
DAV:   4    -0.533980330445E+03   -0.83073E-02   -0.68673E-02 16000   0.295E+00    0.335E+00
DAV:   5    -0.533974340434E+03    0.59900E-02   -0.31431E-02 15612   0.461E+00    0.319E+00
DAV:   6    -0.533976570135E+03   -0.22297E-02   -0.81660E-03 16672   0.139E+00    0.213E+00
DAV:   7    -0.533976251192E+03    0.31894E-03   -0.14674E-03 16670   0.652E-01    0.191E+00
DAV:   8    -0.533976075709E+03    0.17548E-03   -0.20432E-04 13128   0.277E-01    0.158E+00
DAV:   9    -0.533975930386E+03    0.14532E-03   -0.15261E-04 10668   0.230E-01    0.128E+00
DAV:  10    -0.533975859234E+03    0.71152E-04   -0.59020E-05  9240   0.185E-01    0.941E-01
DAV:  11    -0.533975825999E+03    0.33234E-04   -0.48849E-05  8332   0.114E-01    0.708E-01
DAV:  12    -0.533975772441E+03    0.53558E-04   -0.30199E-05  8312   0.144E-01    0.361E-01
DAV:  13    -0.533975751319E+03    0.21122E-04   -0.47128E-05  8558   0.876E-02    0.202E-01
DAV:  14    -0.533975742926E+03    0.83924E-05   -0.22177E-05  6960   0.784E-02
   1 F= -.53397574E+03 E0= -.53397574E+03  d E =-.140280E-16

LiInSnO4, as DFT relaxed it:
Pnma; a 10.401, b 6.232, c 5.036, α 90.0, β 90.0, γ 90.0
Li 4c 0.106 0.750 0.936
In 4c 0.778 0.750 0.017
Sn 4b 0.000 0.500 0.500
O 8d 0.836 0.492 0.275
O 4c 0.917 0.250 0.705
O 4c 0.435 0.750 0.754
Li has 4 O at 1.82–2.02 Å; In has 6 O at 2.13–2.27 Å; Sn has 6 O at 2.05–2.10 Å.

The relaxation of LiInSnO4 on the coarser k-mesh, printed by the script:
step   energy/eV  volume/Å³  force/(eV/Å)  pressure/GPa  cycles
   1  -350.98551    321.242        0.2424         2.922      10
   2  -351.03502     325.93         0.005         0.213      13
   3  -351.03507    326.474        0.0088        -0.149      22

VASP's OSZICAR for LiInSnO4, on the final 5×4×3 k-mesh:
       N       E                     dE             d eps       ncg     rms          rms(c)
DAV:   1    -0.351020222582E+03   -0.35102E+03   -0.53066E+00  9504   0.345E+01    0.502E+00
DAV:   2    -0.351061076969E+03   -0.40854E-01   -0.83952E-01 10368   0.134E+01    0.369E+00
DAV:   3    -0.351074205615E+03   -0.13129E-01   -0.16291E-01 10352   0.814E+00    0.139E+00
DAV:   4    -0.351075367277E+03   -0.11617E-02   -0.52069E-02  9632   0.419E+00    0.598E-01
DAV:   5    -0.351075895403E+03   -0.52813E-03   -0.71215E-03 10120   0.117E+00    0.262E-01
DAV:   6    -0.351076047944E+03   -0.15254E-03   -0.16388E-03  9752   0.556E-01    0.183E-01
DAV:   7    -0.351076009220E+03    0.38723E-04   -0.25350E-04  8728   0.270E-01    0.450E-02
DAV:   8    -0.351075991145E+03    0.18075E-04   -0.53030E-05  5592   0.197E-01    0.301E-02
DAV:   9    -0.351076000764E+03   -0.96193E-05   -0.17135E-04  8176   0.952E-02    0.378E-02
DAV:  10    -0.351076002549E+03   -0.17847E-05   -0.10557E-05  4776   0.974E-02
   1 F= -.35107600E+03 E0= -.35107600E+03  d E =-.162258E-42

NaInO2, as DFT relaxed it:
R-3m; a 3.231, b 3.231, c 16.177, α 90.0, β 90.0, γ 120.0
Na 3b 0.333 0.667 0.167
In 3a 0.000 0.000 0.000
O 6c 0.000 0.000 0.261
Na has 6 O at 2.41 Å; In has 6 O at 2.20 Å.

The relaxation of NaInO2 on the coarser k-mesh, printed by the script:
step  energy/eV  volume/Å³  force/(eV/Å)  pressure/GPa  cycles
   1   -44.8049     49.275        0.0066         -0.96      11
   2  -44.80753     48.764        0.0074          0.01      12

VASP's OSZICAR for NaInO2, on the final 9×8×4 k-mesh:
       N       E                     dE             d eps       ncg     rms          rms(c)
DAV:   1    -0.448673121280E+02   -0.44867E+02   -0.44264E-01 14640   0.169E+01    0.221E+00
DAV:   2    -0.448056063393E+02    0.61706E-01   -0.15224E-01 17328   0.143E+01    0.114E+00
DAV:   3    -0.448079138454E+02   -0.23075E-02   -0.22783E-02 17184   0.216E+00    0.149E+00
DAV:   4    -0.448074153733E+02    0.49847E-03   -0.14729E-03 15608   0.180E+00    0.249E+00
DAV:   5    -0.448081852119E+02   -0.76984E-03   -0.39473E-03 14992   0.286E+00    0.207E-01
DAV:   6    -0.448081867902E+02   -0.15783E-05   -0.33742E-04 15888   0.176E-01    0.814E-02
DAV:   7    -0.448081811610E+02    0.56292E-05   -0.96809E-06 14944   0.535E-02    0.543E-02
DAV:   8    -0.448081634209E+02    0.17740E-04   -0.18175E-06 11632   0.786E-02    0.485E-03
DAV:   9    -0.448081683221E+02   -0.49012E-05   -0.32917E-07  7720   0.243E-02    0.611E-03
DAV:  10    -0.448081666457E+02    0.16764E-05   -0.21475E-07  8128   0.186E-02    0.497E-04
DAV:  11    -0.448081670554E+02   -0.40973E-06   -0.16590E-07  7808   0.131E-02
   1 F= -.44808167E+02 E0= -.44808167E+02  d E =-.158011E-40

LiInO2, as DFT relaxed it:
I41/amd (origin choice 1); a 4.324, b 4.324, c 9.187, α 90.0, β 90.0, γ 90.0
Li 4a 0.500 0.000 0.750
In 4b 0.500 0.500 0.000
O 8e 0.000 0.500 0.513
Li has 6 O at 2.17–2.42 Å; In has 6 O at 2.17–2.18 Å.

The relaxation of LiInO2 on the coarser k-mesh, printed by the script:
step  energy/eV  volume/Å³  force/(eV/Å)  pressure/GPa  cycles
   1  -91.64786     87.048        0.0665        -0.672      23
   2  -91.65266     86.237        0.0218        -0.095      14
   3  -91.65329     85.869        0.0004         0.023      13

VASP's OSZICAR for LiInO2, on the final 6×6×5 k-mesh:
       N       E                     dE             d eps       ncg     rms          rms(c)
DAV:   1    -0.917259571453E+02   -0.91726E+02   -0.13036E+00  8904   0.153E+01    0.353E+00
DAV:   2    -0.916480402262E+02    0.77917E-01   -0.22886E-01  9632   0.114E+01    0.249E+00
DAV:   3    -0.916513500441E+02   -0.33098E-02   -0.39199E-02  9568   0.383E+00    0.231E+00
DAV:   4    -0.916537176396E+02   -0.23676E-02   -0.44344E-03  8416   0.441E+00    0.238E-01
DAV:   5    -0.916535185608E+02    0.19908E-03   -0.15317E-03  8992   0.190E+00    0.502E-02
DAV:   6    -0.916535745527E+02   -0.55992E-04   -0.20219E-04  9328   0.206E-01    0.354E-02
DAV:   7    -0.916536199068E+02   -0.45354E-04   -0.12647E-05  6704   0.479E-02    0.848E-03
DAV:   8    -0.916536297729E+02   -0.98661E-05   -0.13390E-06  4456   0.431E-02    0.461E-03
DAV:   9    -0.916536373788E+02   -0.76060E-05   -0.67976E-07  4224   0.350E-02    0.855E-04
DAV:  10    -0.916536374624E+02   -0.83590E-07   -0.55023E-07  4088   0.295E-02
   1 F= -.91653637E+02 E0= -.91653637E+02  d E =-.144483E-21

In2CuAgS4, as DFT relaxed it:
I-4; a 5.640, b 5.640, c 11.320, α 90.0, β 90.0, γ 90.0
In 2d 0.500 0.000 0.250
In 2b 0.500 0.500 0.000
Cu 2a 0.000 0.000 0.000
Ag 2c 0.000 0.500 0.250
S 8g 0.268 0.740 0.383
In has 4 S at 2.48–2.49 Å; Cu has 4 S at 2.30 Å; Ag has 4 S at 2.53 Å.

The relaxation of In2CuAgS4 on the coarser k-mesh, printed by the script:
step   energy/eV  volume/Å³  force/(eV/Å)  pressure/GPa  cycles
   1  -109.80951    182.842        0.0204        -0.932      30
   2  -109.81735     179.21        0.0253         0.352      14
   3  -109.81904    180.021        0.0024         0.089      18

VASP's OSZICAR for In2CuAgS4, on the final 5×5×4 k-mesh:
       N       E                     dE             d eps       ncg     rms          rms(c)
DAV:   1    -0.109907265240E+03   -0.10991E+03   -0.26096E+00  8508   0.220E+01    0.370E+00
DAV:   2    -0.109830414461E+03    0.76851E-01   -0.57502E-01  8084   0.161E+01    0.232E+00
DAV:   3    -0.109826372301E+03    0.40422E-02   -0.24483E-01  8484   0.936E+00    0.181E+00
DAV:   4    -0.109825222937E+03    0.11494E-02   -0.45200E-02  8100   0.325E+00    0.889E-01
DAV:   5    -0.109825256409E+03   -0.33472E-04   -0.12140E-02  7020   0.284E+00    0.293E-01
DAV:   6    -0.109825116319E+03    0.14009E-03   -0.51577E-03  8348   0.146E+00    0.698E-02
DAV:   7    -0.109825129176E+03   -0.12858E-04   -0.81499E-04  8148   0.436E-01    0.514E-02
DAV:   8    -0.109825127411E+03    0.17652E-05   -0.10590E-04  7708   0.143E-01    0.229E-02
DAV:   9    -0.109825135054E+03   -0.76432E-05   -0.58134E-06  4308   0.709E-02    0.145E-02
DAV:  10    -0.109825136779E+03   -0.17245E-05   -0.14409E-05  5172   0.606E-02
   1 F= -.10982514E+03 E0= -.10982514E+03  d E =-.562791E-19
